# Carrier masses: SbWS4F, polymorph S7

The nominal charges in SbWS4F are Sb +3, W +6, S -2 and F -1.

Band edges (VASP, r²SCAN without spin–orbit coupling; interpolated by BoltzTraP2)
| State | Share that it stands for at 300 K | k-points | Valence top (eV) | Conduction bottom (eV) | Gap (eV) | Fit's miss at held-out points (meV) |
| --- | --- | --- | --- | --- | --- | --- |
| S7 | 1.00 | 126 | 3.957 | 5.750 | 1.793 | 2.7 |

Effective masses at 300 K and a net doping of 10¹⁷ per cm³, in mₑ (BoltzTraP2; the conductivity mass is the harmonic mean of three perpendicular axes; k and [u v w], a lattice direction within 8°, refer to the cell that was run, which may be oblique and unlike the conventional one, and directions in round brackets are Cartesian in its frame; ± is the largest change with a tenth of the k-points left out)
| State | Carriers | Edge's character in the run that relaxed the cell | Edge at k | Valleys there, with spin | Band's width (eV) | Conductivity mass | Lightest | Heaviest | Density-of-states mass |
| --- | --- | --- | --- | --- | --- | --- | --- | --- | --- |
| S7 | holes | S p 66%, Sb p 13%, Sb s 11% | (0.5, 0, 0.5) | 2 | 0.22 | 2.81 ± 0.01 | 1.3 along (0.99, −0.16, 0.00) | over 30 along [−1 0 2] | 3.5 |
| S7 | electrons | W d 86% | (0, 0, 0.5) | 4 | 0.41 | 0.539 ± 0.005 | 0.35 along [1 1 0] | over 30 along [0 0 1] | 1.3 |

The undoped crystal, with the gap for atoms at rest widened by 0.69 eV, as the dielectric-dependent hybrid of r²SCAN widens it
| State | T (K) | Gap (eV) | N_c (per cm³) | N_v (per cm³) | Carriers of each kind (per cm³) |
| --- | --- | --- | --- | --- | --- |
| S7 | 300 | 2.48 | 3.9×10¹⁹ | 1.7×10²⁰ | 0.11 |
| S7 | 600 | 2.48 | 1.2×10²⁰ | 4.5×10²⁰ | 8.8×10⁹ |
| S7 | 900 | 2.48 | 2.9×10²⁰ | 7.9×10²⁰ | 5.4×10¹³ |

The doped crystal at 300 K with one time between collisions (none for a conductivity mass over 3, and no Hall factor across an axis with such a mass)
| State | Carriers | Hall factor at 10¹⁷, for a field along the lightest, middle and heaviest axes |
| --- | --- | --- |
| S7 | electrons | none, none, 1.04 |

No mobility from the Boltzmann equation
For holes and electrons: It would need the static permittivity and the elastic constants of this cell from DFT.

Wall time and hardware
VASP, r²SCAN, the density and the bands at 126 k-points, with their fit; 42 atoms; 6894 s on 16 CPUs (AMD EPYC)
BoltzTraP2, four fits of the bands with their transport sums; 42 atoms; 30 s on 4 CPUs (Intel Xeon @ 2.80GHz)
BoltzTraP2, one fit with the sums for the Hall factor; 42 atoms; 11 s on 16 CPUs (AMD EPYC)
